# Thermal expansion and heat capacity: Sc5Sb2H21, polymorph S3

The nominal charges in Sc5Sb2H21 are Sc +3, Sb +3 and H -1.

The phonons here are calculated in the learned interatomic potential that was used for the structure search.

## Polymorph S3

The structure (P1, 56 atoms) was taken from DFT and relaxed again in the learned potential, since phonons need a structure at rest in the forces that are used. Its volume went from 11.729 to 11.786 Å³ per atom, a change of 0.5%, and the furthest that an atom moved within the cell was 1.142 Å. The conventional cell is then a = 6.412, b = 6.811 and c = 15.627 Å, with α = 84.7°, β = 91.0° and γ = 76.4°.

The force constants come from moving each of the 56 atoms of the primitive cell by ±0.02 Å along three axes, in a supercell of 3416 atoms whose shortest repeat is 35.7 Å. On a mesh of 10×8×4 wave vectors, which avoids Γ, the frequencies reach 130.75 THz and average 24.20 THz. As interpolated, the lowest is imaginary, at 0.37i THz, and the 0.02% of the modes that are imaginary or under 0.1 THz are left out of every sum.

The softest interpolated modes were calculated again in supercells that hold their wave vectors, which are given in the conventional cell's reciprocal axes.

| q | Atoms in the supercell | Lowest mode as interpolated (THz) | Calculated directly (THz) |
| --- | --- | --- | --- |
| (−1/11, 1/11, −1/11) | 616 | 0.41i | 0.28 |
| (0, 0, 1/2) | 112 | 0.37i | 0.09 |

The harmonic modes give the following.

| T (K) | Heat capacity at a fixed cell (J/(K mol of atoms)) | Vibrational entropy (J/(K mol of atoms)) |
| --- | --- | --- |
| 50 | 3.19 | 1.63 |
| 100 | 7.46 | 5.25 |
| 150 | 10.03 | 8.80 |
| 200 | 11.71 | 11.93 |
| 250 | 13.03 | 14.69 |
| 300 | 14.19 | 17.17 |
| 350 | 15.24 | 19.44 |
| 400 | 16.17 | 21.53 |
| 450 | 17.00 | 23.49 |
| 500 | 17.73 | 25.32 |
| 600 | 18.92 | 28.66 |
| 700 | 19.83 | 31.65 |
| 800 | 20.53 | 34.35 |
| 900 | 21.08 | 36.80 |
| 1000 | 21.52 | 39.04 |

As a test, six supercells were drawn from the harmonic phonons' own distribution of displacements, with zero-point motion. This is the rms force that the harmonic constants miss in them, as a share of the whole, at the first of 100, 300 and 600 K where it passes 40%. The test's supercell is smaller than the phonons', and has harmonic constants of its own. A large share need not shift an element's mean frequency much.

| T (K) | All atoms of S3 | H | Sc | Sb |
| --- | --- | --- | --- | --- |
| 100 | 101% | 104% | 45% | 54% |

Polymorph S3's thermal expansion couldn't be calculated. It has atoms that moved by 0.32 Å under one sign of the xy strain and 0.04 Å under the other, and so fell into another minimum, which spoils the derivatives with strain. For these phonons DFT's structure of S3 was relaxed afresh in the learned potential, which changed it by 0.5% in volume and up to 1.14 Å in an atom's place. The phonons are those of the result, which can differ from the search's structure too. With the force constants interpolated between the supercell's own wave vectors, S3 has imaginary modes down to 0.41i THz, which are left out of any sum that meets them. At q = (−1/11, 1/11, −1/11) in the conventional cell's reciprocal axes, interpolation gives 0.41i THz, and a supercell that holds that wave vector gives 0.28 THz. So that mode is an artefact of the interpolation. False softness tends to overstate the atoms' thermal motion, and makes other values that hang on the lowest modes less sure. In S3 101% of the rms force at 100 K isn't harmonic, so its values at that temperature and above are rough. No separate long-range electric term is added to the phonons, so the splitting of longitudinal from transverse optical modes is missing at Γ and rough near it. Values above room temperature assume that the phase survives.
